# Phonons of MnCl2 in DFT: Sr6Eu3Mn2CoCl24

Calculated with VASP (r²SCAN+rVV10) and phonopy.

## The displacements

| Run | Atom | Displacement (Å) | Energy above the undisplaced cell (meV) | Restoring force over displacement (eV/Å²) | Electronic steps |
| --- | --- | --- | --- | --- | --- |
| 1 | Cl 1 | −0.0143 0.0082 0.0113 | 0.72 | 4.602 | 26 |
| 2 | Mn 33 | −0.0143 0.0082 0.0113 | 0.99 | 5.278 | 26 |
| 3 | Cl 1 | 0.0143 −0.0082 −0.0113 | 1.05 | 4.384 | 23 |
| 4 | Mn 33 | 0.0143 −0.0082 −0.0113 | 0.99 | 5.282 | 25 |

## The run that the report quotes

```
DAV:  19    -0.520000423999E+03    0.50390E-05   -0.82340E-05  1968   0.354E-02    0.215E-02
DAV:  20    -0.520000433302E+03   -0.93030E-05   -0.11958E-05  1600   0.336E-02    0.143E-02
DAV:  21    -0.520000408837E+03    0.24466E-04   -0.16228E-06   944   0.114E-02    0.904E-03
DAV:  22    -0.520000436202E+03   -0.27365E-04   -0.63923E-07   904   0.111E-02    0.537E-03
DAV:  23    -0.520000434729E+03    0.14722E-05   -0.91524E-07   848   0.891E-03    0.107E-03
DAV:  24    -0.520000437541E+03   -0.28116E-05   -0.53079E-07   840   0.973E-03    0.724E-04
DAV:  25    -0.520000438093E+03   -0.55245E-06   -0.37880E-07   816   0.582E-03
   1 F= -.52000044E+03 E0= -.52000044E+03  d E =-.458248E-27  mag=    80.0000
```

```
  FREE ENERGIE OF THE ION-ELECTRON SYSTEM (eV)
  ---------------------------------------------------
  free  energy   TOTEN  =      -520.00043809 eV

  energy  without entropy=     -520.00043809  energy(sigma->0) =     -520.00043809
 POSITION                                       TOTAL-FORCE (eV/Angst)
 -----------------------------------------------------------------------------------
      0.00000      2.11700     -1.38911        -0.000303      0.000175      0.012049
     -1.83337      5.29250     -1.38911        -0.003831      0.000933      0.011995
     -3.66675      8.46800     -1.38911        -0.000702     -0.002708      0.010403
     -5.50012     11.64350     -1.38911         0.000704     -0.000115      0.010462
      1.83338      5.29250     -1.38911        -0.001359     -0.000395      0.010720
      0.00000      8.46800     -1.38911        -0.001170      0.000350      0.011354
     -1.83337     11.64350     -1.38911         0.000238     -0.000138      0.010925
     -3.66675      6.35100      4.42443         0.000452     -0.000552      0.010462
      3.66675      8.46800     -1.38911        -0.003251      0.001877      0.008904
      1.83338     11.64350     -1.38911        -0.000888      0.000838      0.011354
      0.00000      6.35100      4.42443         0.001994      0.001962      0.010403
     -1.83337      9.52650      4.42443         0.004598     -0.003932      0.008284
      5.50013     11.64350     -1.38911        -0.000337      0.001374      0.010720
      3.66675      6.35100      4.42443        -0.002723      0.002851      0.011995
      1.83338      9.52650      4.42443         0.026858     -0.015507     -0.025498
      0.00000     12.70200      4.42443         0.005704     -0.002016      0.008284
     -1.83338     11.64350      7.20265         0.022545     -0.013016     -0.044040
      3.66675     10.58500      1.38911        -0.002708      0.002820     -0.009960
      1.83337      5.29250      7.20265        -0.000292      0.001359     -0.011198
     -0.00000      8.46800      7.20265         0.005784     -0.001716     -0.014006
     -0.00000     14.81899      7.20265         0.001912      0.001933     -0.011469
      5.50012      5.29250      7.20265        -0.000923      0.000814     -0.010598
      3.66675      8.46800      7.20265        -0.003290      0.001899     -0.013157
      1.83337     11.64350      7.20265         0.004379     -0.004151     -0.014006
     -5.50013      5.29250      7.20265         0.000226     -0.000131     -0.010988
     -0.00000      4.23400      1.38911        -0.001166      0.000392     -0.010598
     -1.83338      7.40950      1.38911        -0.001323     -0.000427     -0.011198
     -3.66675     10.58500      1.38911         0.000486     -0.000555     -0.011448
     -3.66675      8.46800      7.20265        -0.000718     -0.002622     -0.011469
      1.83337      7.40950      1.38911        -0.003796      0.000935     -0.009960
     -0.00000     10.58500      1.38911        -0.000277      0.000160     -0.009869
     -1.83338      5.29250      7.20265         0.000724     -0.000143     -0.011448
      0.01428     10.57675      5.80222        -0.083945      0.048466      0.045465
      5.50012      9.52650      0.00000         0.001303     -0.018359      0.009241
      3.66675      4.23400      5.81354         0.000791     -0.001817      0.000062
      1.83338      7.40950      5.81354         0.001440     -0.018634      0.009262
     -5.50012      9.52650      0.00000        -0.004087      0.002204      0.000802
      0.00000      0.00000      0.00000        -0.000071     -0.000317      0.000327
     -1.83337      3.17550      0.00000         0.003011     -0.001738     -0.001681
     -3.66675      6.35100      0.00000         0.016857      0.008069      0.009262
     -3.66675      4.23400      5.81354        -0.001273      0.000735      0.000597
      1.83337      3.17550      0.00000         0.000239      0.000220      0.000327
      0.00000      6.35100      0.00000         0.001969      0.000224      0.000062
     -1.83337      9.52650      0.00000         0.000365      0.000194      0.000379
     -1.83337      7.40950      5.81354        -0.003952      0.002438      0.000802
      3.66675      6.35100      0.00000         0.016551      0.008051      0.009241
      1.83337      9.52650      0.00000         0.003237     -0.001869     -0.001934
      0.00000      4.23400      5.81354         0.000015     -0.000413      0.000379
 -----------------------------------------------------------------------------------
    total drift:                                0.004253     -0.002463     -0.003180
```

## Frequencies at the wave vectors that the supercell holds, in THz

(0.250, 0.250, 0.250): 1.63 2.09 3.28 4.29 5.64 5.69 6.91 7.16 7.58

(0.500, −0.250, 0.000): 2.18 3.58 4.21 4.66 5.24 6.09 6.85 7.00 7.74

(0.500, 0.500, 0.500): 2.18 2.87 4.08 4.51 5.20 6.05 6.54 7.20 8.16

Further known sources of error: the phonons' missing dipole–dipole term.
